# Powder patterns and thermal motion: Fr3Pd5, polymorph S20

DFT here is VASP in r²SCAN+rVV10.

Fr3Pd5 is treated as an alloy, with no charges.

Conventional cell of polymorph S20 at 300 K, from DFT's static cell and PET-MAD's expansion by zero-point and thermal motion together
| Space group | a (Å) | b | c | α (°) | β | γ |
| --- | --- | --- | --- | --- | --- | --- |
| P1 | 4.574 | 10.047 | 13.100 | 95.5 | 90.0 | 102.6 |

Its highest X-ray peaks from 2θ = 3.1° to 70°, simulated for a wavelength of 1.5406 Å and lines 0.12° wide, each given by the reflection that adds the most at its top, and how far PET-MAD's own cell would shift that
| h k l | d (Å) | 2θ (°) | Peak's height (highest = 100) | Shift in 2θ (°) |
| --- | --- | --- | --- | --- |
| 0 1 0 | 9.756 | 9.06 | 100 | −0.20 |
| 0 1 −3 | 4.124 | 21.53 | 30 | −0.14 |
| 0 1 3 | 3.831 | 23.20 | 23 | 0.00 |
| 0 3 0 | 3.252 | 27.40 | 40 | −0.61 |
| 2 −1 0 | 2.287 | 39.36 | 28 | −0.06 |
| 1 −1 5 | 2.271 | 39.65 | 37 | −0.06 |

Mean square displacements in S20 at 300 K, in PET-MAD (Å²)
| Pd | Fr |
| --- | --- |
| 0.0152 | 0.0253 |

Limits and warnings
Texture, absorption, anomalous scattering and diffuse scattering are left out.
For Fr in S20 44% of the rms force isn't harmonic at 600 K, so that element's motion is rough from there.
No neutron scattering length is tabulated for Fr in pymatgen, so there is no neutron pattern.

Potential
The potential here is PET-MAD (pet-mad-s v1.6.0), an open one that learned r²SCAN and covers these elements. It has no spin–orbit coupling, and no bar covers that. Fr is given a mass of 223.02, and the heat and damage of radioactive decay are left out.
